# A search for the first reaction for SrMo2PbO6: Sr2Eu2MnMo12Pb7O36

Its self-consistent runs, the preliminary ones and those for corrections included. Energies and band edges depend on the program, functional, cutoff and k-points
| Program | Functional | Cutoff (eV) | Cell | Å³/atom | k-points | Energy (eV) | Pressure (GPa) | Largest force (eV/Å) |
| --- | --- | --- | --- | --- | --- | --- | --- | --- |
| VASP | r2scan+rvv10 (spin) | 500 | Mo4O8 | 10.994 | 15 | −178.68753 |  | 0.0828 |
| VASP | r2scan+rvv10 | 600 | Mo4O8 | 10.892 | 26 | −178.70327 | 0.085 | 0.0277 |
| VASP | r2scan+rvv10 (spin) | 500 | Mo4O8 | 10.892 | 33 | −178.69030 |  | 0.0948 |
| VASP | r2scan+rvv10 | 500 | Mo4O8 | 10.892 | 33 | −178.69030 |  | 0.0957 |
| VASP | r2scan+rvv10 (spin) | 500 | Mo4O8 | 10.892 | 33 | −178.68985 |  | 0.0837 |
| VASP | r2scan+rvv10 (spin) | 500 | Mo4O8 | 10.892 | 33 | −178.69030 |  | 0.0964 |
| VASP | r2scan+rvv10 | 600 | Mo4O8 | 10.892 | 108 | −178.70754 | 0.077 | 0.1008 |
| VASP | r2scan+rvv10 (spin) | 500 | Sr2Mo2O8 | 14.609 | 14 | −172.21588 |  | 0.2178 |
| VASP | r2scan+rvv10 | 600 | Sr2Mo2O8 | 14.387 | 8 | −172.25521 | 0.133 | 0.0395 |
| VASP | r2scan+rvv10 | 600 | Sr2Mo2O8 | 14.387 | 44 | −172.25637 | 0.137 | 0.0401 |
| VASP | r2scan+rvv10 (spin) | 500 | Mo2Pb2O8 | 14.914 | 8 | −234.60761 |  | 0.0314 |
| VASP | r2scan+rvv10 | 600 | Mo2Pb2O8 | 14.733 | 5 | −234.62313 | −0.014 | 0.0085 |
| VASP | r2scan+rvv10 | 600 | Mo2Pb2O8 | 14.733 | 24 | −234.62526 | −0.070 | 0.0069 |
| VASP | r2scan+rvv10 (spin) | 500 | Pb3Sr1Mo4O16 | 14.854 | 10 | −438.01197 |  | 0.1093 |
| VASP | r2scan+rvv10 | 600 | Pb3Sr1Mo4O16 | 14.643 | 7 | −438.07204 | −0.028 | 0.0239 |
| VASP | r2scan+rvv10 | 600 | Pb3Sr1Mo4O16 | 14.643 | 42 | −438.06976 | −0.035 | 0.0267 |
